# The insertion of one atom for S2: MnSnOF6

Its self-consistent runs, the preliminary ones and those for corrections included. Energies and band edges depend on the cutoff and k-points, and different programs and functionals share no zero
| Program | Functional | Cutoff (eV) | Cell | Å³/atom | k-points | Energy (eV) | Pressure (GPa) | Largest force (eV/Å) |
| --- | --- | --- | --- | --- | --- | --- | --- | --- |
| VASP | r2scan+rvv10 (spin) | 600 | Mn2Sn2O2F12Li1 | 13.167 | 10 | −177.79286 | 0.137 | 1.6766 |
| VASP | r2scan+rvv10 (spin) | 600 | Mn2Sn2O2F12Li1 | 13.167 | 10 | −177.79287 | 0.145 | 1.6766 |
| VASP | r2scan+rvv10 (spin) | 600 | Mn2Sn2O2F12Li1 | 12.624 | 10 | −178.09856 | −0.007 | 0.0168 |
| VASP | r2scan+rvv10 (spin) | 600 | Mn2Sn2O2F12Li1 | 12.878 | 10 | −177.73813 | −0.079 | 1.6501 |
| VASP | r2scan+rvv10 (spin) | 600 | Mn2Sn2O2F12Li1 | 12.878 | 10 | −177.73813 | −0.087 | 1.6481 |
| VASP | r2scan+rvv10 (spin) | 600 | Mn2Sn2O2F12Li1 | 12.680 | 10 | −177.85579 | 0.049 | 0.0362 |
| VASP | r2scan+rvv10 (spin) | 600 | Mn2Sn2O2F12Li1 | 12.546 | 10 | −178.09765 | 0.102 | 0.0193 |
| VASP | r2scan+rvv10 (spin) | 600 | Mn2Sn2O2F12Li1 | 12.634 | 10 | −178.09795 | −0.016 | 0.0387 |
| VASP | r2scan+rvv10 (spin) | 600 | Mn2Sn2O2F12Li1 | 12.596 | 10 | −178.09857 | 0.027 | 0.0135 |
| VASP | r2scan+rvv10 (spin) | 600 | Mn2Sn2O2F12Li1 | 12.596 | 26 | −178.09913 | 0.061 | 0.0119 |
| VASP | r2scan+rvv10 (spin) | 600 | Mn2Sn2O2F12 | 13.996 | 8 | −171.02170 | −0.005 | 0.0037 |
| VASP | r2scan+rvv10 (spin) | 600 | Mn2Sn2O2F12 | 13.996 | 18 | −171.02238 | 0.007 | 0.0102 |
| VASP | r2scan+rvv10 (spin) | 600 | Mn2Sn2O2F12 | 13.883 | 10 | −170.99610 | 0.270 | 0.1399 |
| VASP | r2scan+rvv10 (spin) | 600 | Mn2Sn2O2F12 | 13.961 | 10 | −171.02445 | −0.052 | 0.0212 |
| VASP | r2scan+rvv10 (spin) | 600 | Mn2Sn2O2F12 | 13.961 | 26 | −171.02293 | −0.115 | 0.0227 |
